# Searches of neighbouring compositions: CsRbZn3AuH9

DFT here is VASP in r²SCAN+rVV10. “The potential” is a learned interatomic potential.

Rb2Zn3H6Au, as DFT relaxed it:
C2; a 24.003, b 4.489, c 7.757, α 90.0, β 103.9, γ 90.0
Rb 4c 0.123 0.680 0.305
Rb 4c 0.350 0.666 0.174
Zn 4c 0.249 0.218 0.375
Zn 4c 0.026 0.668 0.864
Zn 2a 0.000 0.168 0.000
Zn 2b 0.000 0.668 0.500
H 4c 0.097 0.666 0.934
H 4c 0.311 0.671 0.769
H 4c 0.274 0.176 0.012
H 4c 0.278 0.186 0.920
H 4c 0.247 0.094 0.581
H 4c 0.191 0.652 0.670
Au 4c 0.001 0.168 0.676
Rb has 6 or 11 H at 2.79–3.27 Å; Zn has 1 to 4 H at 1.61–3.60 Å; Au has 2 H at 3.47–3.48 Å; H–H contacts of 0.75 Å.

The relaxation of Rb2Zn3H6Au on the coarser k-mesh, printed by the script:
step   energy/eV  volume/Å³  force/(eV/Å)  pressure/GPa  cycles
   1  -258.15785    409.489        0.1749        -0.497      13
   2  -258.15303    401.347        0.1813        -0.004      22
   3  -258.19464    406.307        0.0985        -0.168      18
   4  -258.19159    404.188        0.1918         0.086      23
   5  -258.19506    404.356        0.1588         0.115      28
   6  -258.19925    405.664        0.0137        -0.008      19

VASP's OSZICAR for Rb2Zn3H6Au, on the final 8×5×3 k-mesh:
       N       E                     dE             d eps       ncg     rms          rms(c)
DAV:   1    -0.259456536831E+03   -0.25946E+03   -0.10900E+01 22624   0.780E+01    0.365E+01
DAV:   2    -0.258080501416E+03    0.13760E+01   -0.44388E+00 22256   0.465E+01    0.253E+01
DAV:   3    -0.258179683507E+03   -0.99182E-01   -0.11926E+00 23648   0.138E+01    0.584E+00
DAV:   4    -0.258169085330E+03    0.10598E-01   -0.19663E-01 22616   0.944E+00    0.154E+00
DAV:   5    -0.258172680787E+03   -0.35955E-02   -0.51728E-02 23984   0.432E+00    0.197E+00
DAV:   6    -0.258174297460E+03   -0.16167E-02   -0.17969E-02 25352   0.137E+00    0.373E-01
DAV:   7    -0.258174872174E+03   -0.57471E-03   -0.63370E-03 25704   0.113E+00    0.205E+00
DAV:   8    -0.258174883054E+03   -0.10880E-04   -0.23127E-03 24304   0.940E-01    0.531E-01
DAV:   9    -0.258174917818E+03   -0.34764E-04   -0.85349E-04 24352   0.690E-01    0.747E-01
DAV:  10    -0.258174956505E+03   -0.38687E-04   -0.39456E-04 24400   0.138E-01    0.703E-01
DAV:  11    -0.258174955639E+03    0.86601E-06   -0.13518E-04 22496   0.200E-01    0.353E-01
DAV:  12    -0.258174951010E+03    0.46287E-05   -0.34056E-05 16128   0.984E-02
   1 F= -.25817495E+03 E0= -.25816401E+03  d E =-.218748E-01

CsRbZn3H8Au, as DFT relaxed it:
P1; a 7.408, b 7.650, c 9.330, α 101.8, β 108.8, γ 102.9
Cs 0.889 0.889 0.910
Cs 0.217 0.446 0.780
Rb 0.784 0.907 0.453
Rb 0.737 0.364 0.206
Zn 0.346 0.981 0.693
Zn 0.207 0.320 0.367
Zn 0.283 0.524 0.203
Zn 0.649 0.246 0.731
Zn 0.117 0.767 0.254
Zn 0.567 0.449 0.552
H 0.852 0.196 0.757
H 0.115 0.614 0.087
H 0.339 0.107 0.999
H 0.561 0.832 0.081
H 0.469 0.551 0.152
H 0.012 0.230 0.399
H 0.529 0.896 0.034
H 0.333 0.112 0.079
H 0.245 0.989 0.240
H 0.776 0.552 0.540
H 0.145 0.976 0.723
H 0.442 0.783 0.707
H 0.132 0.300 0.164
H 0.545 0.159 0.854
H 0.884 0.741 0.212
H 0.652 0.473 0.765
Au 0.379 0.075 0.448
Au 0.353 0.690 0.498
Cs has 8 or 14 H at 2.85–3.60 Å; Rb has 7 or 8 H at 2.68–3.25 Å; Zn has 2 or 3 H at 1.58–1.84 Å; Au has 1 H at 1.76–1.77 Å; H–H contacts of 0.75 Å.

The relaxation of CsRbZn3H8Au on the coarser k-mesh, printed by the script:
step   energy/eV  volume/Å³  force/(eV/Å)  pressure/GPa  cycles
   1  -292.62351    467.048         0.198        -0.488      17
   2  -292.61955    457.766        0.1963         0.153      23
   3  -292.66413    463.278        0.1495        -0.295      17
   4  -292.64626    457.034        0.5909         0.234      17
   5  -292.64725    453.496        0.1422         0.403      23
   6  -292.65952     456.66        0.4567         0.286      19
   7  -292.66491    458.385        0.0802          0.18      20
   8  -292.66741    461.141        0.1899         0.044      19
   9  -292.66862    460.784        0.0862         0.078      23
  10  -292.66865    460.365        0.0728         0.081      30
  11  -292.66882    460.337        0.0137         0.253      26
  12  -292.64298    463.643        0.7752        -0.169      18
  13   -292.6691      460.9        0.0614         0.134      21
  14  -292.66933    461.098        0.0545         0.088      24
  15  -292.66948     461.11        0.0196         0.105      26
  16  -292.74755     461.11         0.101         0.062      15
  17  -292.74679    470.391        0.1015        -0.235      99
  18  -292.75706    465.155        0.0387        -0.054      15

VASP's OSZICAR for CsRbZn3H8Au, on the final 4×3×3 k-mesh:
       N       E                     dE             d eps       ncg     rms          rms(c)
DAV:   1     0.270704393405E+04    0.27070E+04   -0.66354E+04  5600   0.264E+03
DAV:   2     0.714213543212E+03   -0.19928E+04   -0.17733E+04  4936   0.936E+02
DAV:   3    -0.121334038192E+03   -0.83555E+03   -0.78872E+03  6564   0.455E+02
DAV:   4    -0.319567157712E+03   -0.19823E+03   -0.18485E+03  7432   0.283E+02
DAV:   5    -0.346302208550E+03   -0.26735E+02   -0.25962E+02  8008   0.113E+02
DAV:   6    -0.348492507376E+03   -0.21903E+01   -0.21709E+01  7904   0.346E+01    0.192E+02
DAV:   7    -0.300071871407E+03    0.48421E+02   -0.14067E+01  7568   0.476E+01    0.105E+02
DAV:   8    -0.296930999901E+03    0.31409E+01   -0.42791E+00  8464   0.174E+01    0.175E+01
DAV:   9    -0.296287507231E+03    0.64349E+00   -0.17491E+00  8280   0.774E+00    0.131E+01
DAV:  10    -0.293835010024E+03    0.24525E+01   -0.23636E+00  8040   0.190E+01    0.151E+01
DAV:  11    -0.293240164220E+03    0.59485E+00   -0.33331E+00  7976   0.121E+01    0.146E+01
DAV:  12    -0.292780824840E+03    0.45934E+00   -0.90209E-01  8304   0.139E+01    0.282E+00
DAV:  13    -0.292799909676E+03   -0.19085E-01   -0.61702E-01  7664   0.421E+00    0.651E+00
DAV:  14    -0.292822981693E+03   -0.23072E-01   -0.13155E-01  7544   0.253E+00    0.594E+00
DAV:  15    -0.292833727282E+03   -0.10746E-01   -0.86170E-03  8736   0.698E-01    0.659E+00
DAV:  16    -0.292819410402E+03    0.14317E-01   -0.78766E-03  7696   0.171E+00    0.555E+00
DAV:  17    -0.292786475228E+03    0.32935E-01   -0.95303E-02  7536   0.538E+00    0.120E+00
DAV:  18    -0.292788506604E+03   -0.20314E-02   -0.34159E-02  7760   0.166E+00    0.681E-01
DAV:  19    -0.292788826272E+03   -0.31967E-03   -0.21605E-03  8136   0.392E-01    0.872E-01
DAV:  20    -0.292787995590E+03    0.83068E-03   -0.18970E-03  7488   0.153E+00    0.448E-01
DAV:  21    -0.292789030517E+03   -0.10349E-02   -0.28005E-03  7584   0.132E+00    0.424E-01
DAV:  22    -0.292789076658E+03   -0.46141E-04   -0.91550E-04  7696   0.342E-01    0.421E-01
DAV:  23    -0.292789203479E+03   -0.12682E-03   -0.80059E-05  7024   0.848E-02    0.411E-01
DAV:  24    -0.292789065955E+03    0.13752E-03   -0.24678E-05  5240   0.205E-01    0.386E-01
DAV:  25    -0.292788210118E+03    0.85584E-03   -0.10538E-03  7192   0.122E+00    0.252E-01
DAV:  26    -0.292788264808E+03   -0.54689E-04   -0.53917E-04  6896   0.201E-01    0.243E-01
DAV:  27    -0.292788242562E+03    0.22246E-04   -0.29606E-05  4576   0.146E-01    0.235E-01
DAV:  28    -0.292788190348E+03    0.52213E-04   -0.93612E-05  6328   0.254E-01    0.162E-01
DAV:  29    -0.292788190161E+03    0.18705E-06   -0.10208E-04  5784   0.373E-01    0.128E-01
DAV:  30    -0.292788171044E+03    0.19118E-04   -0.32895E-05  4128   0.209E-01    0.118E-01
DAV:  31    -0.292788154302E+03    0.16741E-04   -0.22710E-05  3768   0.807E-02    0.119E-01
DAV:  32    -0.292788140436E+03    0.13866E-04   -0.14944E-05  3512   0.536E-02    0.120E-01
DAV:  33    -0.292788137772E+03    0.26647E-05   -0.62294E-06  2888   0.609E-02
   1 F= -.29278814E+03 E0= -.29278814E+03  d E =-.119556E-18

Cs2Zn3H6Au, as DFT relaxed it:
P1; a 4.611, b 7.716, c 12.268, α 92.5, β 90.3, γ 90.0
Cs 0.597 0.332 0.260
Cs 0.093 0.119 0.751
Cs 0.575 0.630 0.730
Cs 0.066 0.821 0.291
Zn 0.124 0.352 0.501
Zn 0.622 0.099 0.500
Zn 0.088 0.807 0.994
Zn 0.588 0.981 0.030
Zn 0.588 0.311 0.979
Zn 0.089 0.480 0.026
H 0.591 0.305 0.846
H 0.081 0.785 0.859
H 0.123 0.826 0.558
H 0.616 0.621 0.457
H 0.983 0.150 0.482
H 0.485 0.302 0.511
H 0.090 0.730 0.555
H 0.592 0.717 0.462
H 0.051 0.444 0.617
H 0.552 0.008 0.381
H 0.093 0.458 0.391
H 0.589 0.991 0.607
Au 0.088 0.146 0.032
Au 0.589 0.646 0.038
Cs has 5 to 11 H at 2.85–3.40 Å; Zn has 1 to 4 H at 1.60–3.45 Å; Au has 3 H at 3.36–3.53 Å; H–H contacts of 0.75 Å.

The relaxation of Cs2Zn3H6Au on the coarser k-mesh, printed by the script:
step   energy/eV  volume/Å³  force/(eV/Å)  pressure/GPa  cycles
   1  -299.98384    438.955        0.1824        -0.519      11
   2  -299.97999    430.228        0.1883         -0.02      15
   3  -300.00532     434.24        0.0906         0.011      12
   4  -300.00406    434.147        0.1612         0.045      19
   5  -300.00906    434.715        0.0453        -0.051      18
   6  -300.01164    434.236        0.1072         0.142      13
   7  -300.01227    436.011        0.0287        -0.031      12

VASP's OSZICAR for Cs2Zn3H6Au, on the final 7×5×3 k-mesh:
       N       E                     dE             d eps       ncg     rms          rms(c)
DAV:   1    -0.301053582108E+03   -0.30105E+03   -0.98632E+00 19696   0.565E+01    0.945E+00
DAV:   2    -0.299965837005E+03    0.10877E+01   -0.31000E+00 20368   0.457E+01    0.374E+00
DAV:   3    -0.300016248488E+03   -0.50411E-01   -0.12269E+00 20872   0.101E+01    0.330E+00
DAV:   4    -0.300021844908E+03   -0.55964E-02   -0.11823E-01 20344   0.776E+00    0.131E+00
DAV:   5    -0.300009586371E+03    0.12259E-01   -0.23963E-02 21080   0.394E+00    0.317E-01
DAV:   6    -0.300008284057E+03    0.13023E-02   -0.22388E-02 20032   0.192E+00    0.290E-01
DAV:   7    -0.300008599032E+03   -0.31498E-03   -0.37905E-03 18560   0.569E-01    0.323E-01
DAV:   8    -0.300008435309E+03    0.16372E-03   -0.21943E-04 19064   0.456E-01    0.184E-01
DAV:   9    -0.300008245793E+03    0.18952E-03   -0.33581E-04 21136   0.519E-01    0.849E-02
DAV:  10    -0.300008271669E+03   -0.25876E-04   -0.22686E-04 18856   0.157E-01    0.121E-01
DAV:  11    -0.300008274995E+03   -0.33261E-05   -0.31303E-05 13952   0.884E-02
   1 F= -.30000827E+03 E0= -.30000340E+03  d E =-.975884E-02

CsRbZn3H6Au, as DFT relaxed it:
P1; a 4.504, b 7.673, c 12.697, α 106.5, β 90.1, γ 90.1
Cs 0.871 0.361 0.231
Cs 0.377 0.907 0.318
Rb 0.379 0.589 0.809
Rb 0.876 0.169 0.865
Zn 0.874 0.597 0.540
Zn 0.375 0.146 0.618
Zn 0.374 0.770 0.561
Zn 0.874 0.275 0.559
Zn 0.425 0.962 0.038
Zn 0.924 0.729 0.053
H 0.366 0.984 0.918
H 0.869 0.562 0.944
H 0.802 0.931 0.041
H 0.377 0.344 0.040
H 0.878 0.791 0.757
H 0.878 0.798 0.818
H 0.389 0.441 0.039
H 0.362 0.124 0.147
H 0.867 0.706 0.173
H 0.303 0.762 0.051
H 0.375 0.220 0.754
H 0.371 0.310 0.373
Au 0.874 0.947 0.572
Au 0.374 0.414 0.510
Cs has 5 or 7 H at 2.87–3.31 Å; Rb has 9 or 10 H at 2.71–3.28 Å; Zn has 1 to 6 H at 1.60–3.92 Å; Au has 1 or 3 H at 1.70–3.47 Å; H–H contacts of 0.75–0.76 Å.

The relaxation of CsRbZn3H6Au on the coarser k-mesh, printed by the script:
step   energy/eV  volume/Å³  force/(eV/Å)  pressure/GPa  cycles
   1  -278.84752    424.129         0.192        -0.487      13
   2  -278.84455     415.69        0.1909          0.13      15
   3  -278.87102    419.949        0.1515         0.011      17
   4  -278.86236    418.783        0.3917         0.104      19
   5  -278.86635      419.3        0.3213         0.043      22
   6  -278.86895    418.933         0.246         0.014      19
   7   -278.8763    418.988        0.2573         0.109      24
   8  -278.87403    419.935        0.3327        -0.027      21
   9   -278.8772    419.774        0.0441         0.014      24
  10  -278.87784     419.62          0.08         0.072      19
  11  -278.87819    419.833        0.0412         0.093      32
  12  -278.87824    420.584        0.0088         0.081      21

VASP's OSZICAR for CsRbZn3H6Au, on the final 8×5×3 k-mesh:
       N       E                     dE             d eps       ncg     rms          rms(c)
DAV:   1    -0.280820658903E+03   -0.28082E+03   -0.13902E+01 23880   0.850E+01    0.390E+01
DAV:   2    -0.278798195840E+03    0.20225E+01   -0.67707E+00 22512   0.474E+01    0.257E+01
DAV:   3    -0.278841590468E+03   -0.43395E-01   -0.12470E+00 23384   0.177E+01    0.862E+00
DAV:   4    -0.278833437688E+03    0.81528E-02   -0.21412E-01 23896   0.108E+01    0.199E+00
DAV:   5    -0.278834660845E+03   -0.12232E-02   -0.60977E-02 23536   0.489E+00    0.233E+00
DAV:   6    -0.278834630500E+03    0.30345E-04   -0.18479E-02 23872   0.266E+00    0.100E+00
DAV:   7    -0.278835188081E+03   -0.55758E-03   -0.75486E-03 25728   0.134E+00    0.138E+00
DAV:   8    -0.278835219930E+03   -0.31849E-04   -0.23694E-03 24392   0.547E-01    0.628E-01
DAV:   9    -0.278835276130E+03   -0.56201E-04   -0.93864E-04 25752   0.652E-01    0.722E-01
DAV:  10    -0.278835276636E+03   -0.50568E-06   -0.29566E-04 25192   0.277E-01    0.292E-01
DAV:  11    -0.278835283534E+03   -0.68986E-05   -0.13250E-04 24440   0.118E-01    0.171E-01
DAV:  12    -0.278835286265E+03   -0.27303E-05   -0.47789E-05 17808   0.737E-02
   1 F= -.27883529E+03 E0= -.27882819E+03  d E =-.141893E-01

H, as DFT relaxed it:
I4/mmm; a 3.337, b 3.337, c 4.481, α 90.0, β 90.0, γ 90.0
H 4e 0.000 0.000 0.917
H–H contacts of 0.74 Å.

The relaxation of H on the coarser k-mesh, printed by the script:
step  energy/eV  volume/Å³  force/(eV/Å)  pressure/GPa  cycles
   1   -6.82535      23.56        0.0418        -0.071       6
   2   -6.82517     23.091        0.0496        -0.036       6
   3   -6.82555     24.623        0.0082        -0.163       8
   4   -6.82559     25.058        0.0033        -0.183      10
   5   -6.82563     25.383        0.0002        -0.197       8
   6   -6.82574     25.602        0.0082        -0.185       7
   7   -6.82579     25.501             0          -0.2       7
   8   -6.82585     25.142        0.0129        -0.216       7
   9   -6.82586     24.956        0.0004         -0.19       6

VASP's OSZICAR for H, on the final 12×12×14 k-mesh:
       N       E                     dE             d eps       ncg     rms          rms(c)
DAV:   1    -0.682567062122E+01   -0.68257E+01   -0.37428E-02 14716   0.824E-01    0.790E-02
DAV:   2    -0.682577607924E+01   -0.10546E-03   -0.33707E-04 18918   0.681E-02    0.543E-02
DAV:   3    -0.682588349948E+01   -0.10742E-03   -0.19390E-04 15118   0.629E-02    0.107E-02
DAV:   4    -0.682587500511E+01    0.84944E-05   -0.16418E-05 15070   0.179E-02    0.649E-03
DAV:   5    -0.682587942151E+01   -0.44164E-05   -0.47685E-06 16522   0.105E-02    0.102E-03
DAV:   6    -0.682587900385E+01    0.41766E-06   -0.10377E-07 16858   0.145E-03
   1 F= -.68258790E+01 E0= -.68258790E+01  d E =-.757493E-16

The lowest states of the two searches for CsRbZn3H6Au, in the potential:
group  atoms  Å³/atom  meV/atom
P1        24    17.67       0.0
P21       24    17.72       1.8
P1        24    17.68       2.7
P1        48    17.76       3.7
P1        48    17.73       3.8
P1        24    17.68       3.9
P-1       48    18.68       6.9
P1        48    18.69       7.6
P1        24    18.02      14.1
P-1       24    18.01      14.1
P1        24    18.28      17.4
P1        24    18.37      17.5

The lowest of them:
P1; a 4.526, b 7.709, c 12.699, α 106.8, β 90.1, γ 90.0
Cs 0.871 0.359 0.233
Cs 0.377 0.909 0.318
Rb 0.378 0.589 0.809
Rb 0.874 0.166 0.860
Zn 0.874 0.599 0.537
Zn 0.374 0.147 0.617
Zn 0.374 0.774 0.561
Zn 0.874 0.277 0.553
Zn 0.425 0.962 0.039
Zn 0.925 0.725 0.054
H 0.364 0.986 0.918
H 0.867 0.557 0.943
H 0.803 0.928 0.041
H 0.379 0.346 0.045
H 0.876 0.786 0.762
H 0.877 0.796 0.822
H 0.397 0.442 0.043
H 0.362 0.125 0.149
H 0.867 0.704 0.176
H 0.303 0.760 0.050
H 0.374 0.226 0.754
H 0.372 0.310 0.371
Au 0.874 0.949 0.568
Au 0.374 0.417 0.508
Cs has 5 or 8 H at 2.87–3.43 Å; Rb has 9 H at 2.68–3.28 Å; Zn has 1 to 6 H at 1.61–3.99 Å; Au has 1 or 3 H at 1.70–3.52 Å; H–H contacts of 0.75 Å.

The lowest states of the two searches for CsRbZn3H7Au, in the potential:
group  atoms  Å³/atom  meV/atom
P1        26    15.64       0.0
P1        26    15.66       0.1
P1        52    16.83       2.2
P1        26    16.65       3.0
P1        26    16.72       3.0
P1        52    16.91       3.4
P1        26    14.60       5.6
P1        26    15.94       6.1
P1        52    15.42       6.5
Cc        26    14.43       7.0
Cc        26    14.34       7.0
C2        26    14.64       7.2

The lowest of them:
P1; a 4.745, b 6.284, c 13.692, α 85.0, β 90.0, γ 89.9
Cs 0.125 0.682 0.845
Cs 0.631 0.223 0.747
Rb 0.626 0.844 0.159
Rb 0.128 0.295 0.252
Zn 0.079 0.144 0.984
Zn 0.579 0.395 0.036
Zn 0.128 0.709 0.392
Zn 0.628 0.807 0.596
Zn 0.627 0.085 0.443
Zn 0.129 0.433 0.545
H 0.213 0.362 0.032
H 0.630 0.617 0.970
H 0.628 0.088 0.325
H 0.629 0.498 0.577
H 0.128 0.762 0.274
H 0.128 0.968 0.650
H 0.629 0.548 0.339
H 0.130 0.435 0.663
H 0.128 0.018 0.411
H 0.627 0.751 0.714
H 0.131 0.927 0.054
H 0.140 0.156 0.867
H 0.637 0.382 0.153
H 0.713 0.181 0.985
Au 0.629 0.531 0.457
Au 0.127 0.986 0.532
Cs has 10 H at 2.77–3.36 Å; Rb has 9 H at 2.67–3.15 Å; Zn has 1 or 4 H at 1.61–1.75 Å; Au has 2 H at 1.62–1.64 Å.

The lowest states of the two searches for CsRbZn3H8Au, in the potential:
group  atoms  Å³/atom  meV/atom
P1        28    16.68       0.0
P1        28    16.61       1.8
P1        56    16.72       3.6
P1        56    16.74       4.1
P1        28    16.40       8.5
P1        28    16.86       8.5
P1        28    16.37      19.8
P1        28    16.33      19.9
P1        28    17.16      20.4
P1        28    16.34      20.9
P1        28    16.67      21.1
P1        28    16.51      21.6

The lowest of them:
P1; a 7.482, b 7.584, c 9.362, α 101.9, β 109.1, γ 102.7
Cs 0.892 0.891 0.911
Cs 0.218 0.446 0.778
Rb 0.790 0.910 0.456
Rb 0.732 0.363 0.205
Zn 0.349 0.981 0.696
Zn 0.201 0.318 0.364
Zn 0.282 0.526 0.200
Zn 0.653 0.247 0.731
Zn 0.111 0.769 0.255
Zn 0.564 0.450 0.549
H 0.857 0.196 0.756
H 0.117 0.623 0.087
H 0.342 0.096 0.006
H 0.572 0.826 0.078
H 0.462 0.543 0.143
H 0.007 0.236 0.402
H 0.538 0.892 0.034
H 0.338 0.100 0.085
H 0.227 0.004 0.247
H 0.769 0.551 0.531
H 0.151 0.982 0.728
H 0.445 0.777 0.704
H 0.125 0.300 0.161
H 0.552 0.160 0.856
H 0.878 0.736 0.214
H 0.657 0.479 0.765
Au 0.377 0.075 0.450
Au 0.354 0.694 0.496
Cs has 8 or 13 H at 2.86–3.57 Å; Rb has 6 or 7 H at 2.66–3.24 Å; Zn has 2 or 3 H at 1.59–1.86 Å; Au has 1 H at 1.75–1.76 Å; H–H contacts of 0.75 Å.

The lowest states of the two searches for CsRbZn3H5Au, in the potential:
group  atoms  Å³/atom  meV/atom
P1        44    18.40       0.0
P1        44    18.44       0.4
P1        44    18.40       2.1
P1        44    18.68       3.1
P1        44    18.57       3.9
P1        44    18.52       4.2
P1        22    18.84      19.9
Pm        22    19.28      20.5
Pm        22    19.39      20.8
P1        22    18.93      21.1
P21/m     44    19.33      21.1
P21/m     22    19.34      21.2

The lowest of them:
P1; a 6.704, b 9.090, c 14.627, α 89.2, β 76.9, γ 69.2
Cs 0.390 0.537 0.690
Cs 0.291 0.370 0.140
Cs 0.988 0.440 0.456
Cs 0.743 0.874 0.703
Rb 0.884 0.155 0.181
Rb 0.563 0.792 0.184
Rb 0.005 0.889 0.398
Rb 0.108 0.145 0.670
Zn 0.850 0.497 0.814
Zn 0.768 0.495 0.006
Zn 0.183 0.362 0.908
Zn 0.597 0.755 0.932
Zn 0.536 0.279 0.482
Zn 0.517 0.537 0.356
Zn 0.119 0.910 0.876
Zn 0.728 0.988 0.983
Zn 0.212 0.797 0.030
Zn 0.600 0.220 0.862
Zn 0.450 0.822 0.488
Zn 0.448 0.074 0.354
H 0.326 0.305 0.568
H 0.295 0.569 0.320
H 0.853 0.515 0.700
H 0.758 0.455 0.284
H 0.474 0.249 0.378
H 0.516 0.473 0.465
H 0.218 0.873 0.763
H 0.675 0.775 0.525
H 0.634 0.044 0.096
H 0.146 0.841 0.142
H 0.221 0.818 0.557
H 0.245 0.110 0.301
H 0.671 0.200 0.746
H 0.691 0.967 0.296
H 0.503 0.729 0.380
H 0.364 0.018 0.463
H 0.122 0.365 0.794
H 0.783 0.183 0.493
H 0.977 0.694 0.239
H 0.916 0.647 0.267
Au 0.996 0.677 0.946
Au 0.452 0.519 0.926
Au 0.908 0.206 0.940
Au 0.350 0.053 0.939
Cs has 5 to 10 H at 2.88–3.53 Å; Rb has 5 to 9 H at 2.64–3.22 Å; Zn has 1 to 5 H at 1.61–4.14 Å; Au has 2 to 6 H at 2.95–4.19 Å; H–H contacts of 0.75 Å.

The lowest states of the two searches for Cs2Zn3H6Au, in the potential:
group  atoms  Å³/atom  meV/atom
P1        24    18.29       0.0
P21       24    18.32       1.4
P1        24    18.38       3.2
P1        24    17.20       3.4
P1        24    18.16       4.0
P1        48    18.40       4.4
P1        24    18.37       4.4
P1        24    18.33       5.0
P1        24    18.07       5.2
P1        24    18.35       5.3
P21       24    18.10       6.5
P1        24    18.10       6.6

The lowest of them:
P1; a 4.610, b 7.773, c 12.258, α 87.8, β 89.8, γ 90.0
Cs 0.404 0.669 0.260
Cs 0.910 0.879 0.751
Cs 0.425 0.370 0.731
Cs 0.931 0.179 0.291
Zn 0.874 0.646 0.501
Zn 0.375 0.901 0.500
Zn 0.916 0.194 0.992
Zn 0.415 0.021 0.034
Zn 0.414 0.691 0.978
Zn 0.915 0.522 0.030
H 0.412 0.695 0.843
H 0.921 0.214 0.856
H 0.872 0.173 0.558
H 0.377 0.379 0.458
H 0.011 0.851 0.484
H 0.510 0.697 0.507
H 0.911 0.267 0.556
H 0.411 0.284 0.463
H 0.946 0.554 0.618
H 0.445 0.994 0.380
H 0.910 0.541 0.389
H 0.415 0.008 0.609
Au 0.914 0.856 0.034
Au 0.415 0.356 0.039
Cs has 5 to 11 H at 2.86–3.38 Å; Zn has 1 to 4 H at 1.61–3.51 Å; Au has 3 H at 3.42–3.56 Å; H–H contacts of 0.75 Å.

The lowest states of the two searches for Rb2Zn3H6Au, in the potential:
group  atoms  Å³/atom  meV/atom
C2        24    17.06       0.0
P1        24    17.18       4.7
P21       24    17.11       4.9
P-1       24    17.04       6.0
P21       24    17.18       7.1
P1        24    17.21       7.3
P1        24    17.17       8.5
P1        24    17.20      10.3
P1        24    17.23      10.6
C2        24    17.29      12.1
P1        24    16.33      13.2
P1        24    17.18      13.6

The lowest of them:
C2; a 24.113, b 4.490, c 7.767, α 90.0, β 103.1, γ 90.0
Rb 4c 0.122 0.673 0.311
Rb 4c 0.349 0.666 0.164
Zn 4c 0.248 0.219 0.376
Zn 4c 0.030 0.667 0.864
Zn 2a 0.000 0.167 0.000
Zn 2b 0.000 0.667 0.500
H 4c 0.099 0.667 0.947
H 4c 0.312 0.663 0.764
H 4c 0.274 0.175 0.007
H 4c 0.278 0.197 0.915
H 4c 0.250 0.098 0.585
H 4c 0.191 0.654 0.675
Au 4c 0.004 0.167 0.677
Rb has 6 or 11 H at 2.76–3.30 Å; Zn has 1 or 4 H at 1.63–4.49 Å; Au has 2 H at 3.54 Å; H–H contacts of 0.75 Å.
